# Self-consistent phonons for Na2Cu2AgAuO4: NaCuAgAuO2

Its self-consistent runs, the preliminary ones and those for corrections included. Energies and band edges depend on the cutoff and k-points, and different programs and functionals share no zero. A gap that is reported also takes in k-points off these meshes
| Program | Functional | Cutoff (eV) | Cell | Å³/atom | k-points | Energy (eV) | Band edges on its mesh (eV) | Pressure (GPa) | Largest force (eV/Å) |
| --- | --- | --- | --- | --- | --- | --- | --- | --- | --- |
| Our DFT code | r2scan+rvv10 (spin) | 500 | Na6Ag3Cu6Au3O12 | 12.378 | 12 | −117813.43802 | 10.7209 11.7367 | −0.301 | 0.0801 |
| Our DFT code | r2scan+rvv10 (spin) | 500 | Na6Ag3Cu6Au3O12 | 12.377 | 12 | −117813.44256 | 10.7294 11.7406 | 0.024 | 0.0034 |
| Our DFT code | r2scan+rvv10 (spin) | 500 | Na6Ag3Cu6Au3O12 | 12.377 | 32 | −117813.44078 | 10.7260 11.7250 | 0.032 | 0.0053 |
| Our DFT code | r2scan+rvv10 (spin) | 500 | Na6Ag3Cu6Au3O12 | 12.377 | 32 | −117813.44099 | 10.6808 11.7153 | 0.031 | 0.0049 |
| Our DFT code | r2scan+rvv10 (spin) | 500 | Na12Ag6Cu12Au6O24 | 12.865 | 16 | −235618.40827 | 10.3919 10.7637 | −0.174 | 4.6655 |
| Our DFT code | r2scan+rvv10 (spin) | 500 | Na12Ag6Cu12Au6O24 | 12.865 | 16 | −235619.25438 | 10.3026 10.4745 | −0.449 | 4.2605 |
| Our DFT code | r2scan+rvv10 (spin) | 500 | Na12Ag6Cu12Au6O24 | 12.865 | 16 | −235620.61883 | 10.3039 10.7349 | −2.574 | 2.5940 |
| Our DFT code | r2scan+rvv10 (spin) | 500 | Na12Ag6Cu12Au6O24 | 12.865 | 16 | −235618.25561 | 10.4544 10.6255 | −0.425 | 5.4508 |
| Our DFT code | r2scan+rvv10 (spin) | 500 | Na12Ag6Cu12Au6O24 | 12.865 | 16 | −235619.50392 | 10.2966 10.6414 | −0.834 | 5.3572 |
| Our DFT code | r2scan+rvv10 (spin) | 500 | Na12Ag6Cu12Au6O24 | 12.865 | 16 | −235618.24351 | 10.1959 10.5295 | 0.509 | 4.5791 |
| Our DFT code | r2scan+rvv10 (spin) | 500 | Na12Ag6Cu12Au6O24 | 12.865 | 16 | −235619.88780 | 10.2938 10.6927 | −1.073 | 3.1872 |
| Our DFT code | r2scan+rvv10 (spin) | 500 | Na12Ag6Cu12Au6O24 | 12.865 | 16 | −235620.79149 | 10.0198 10.8191 | −1.654 | 2.5389 |
| Our DFT code | r2scan+rvv10 (spin) | 500 | Na12Ag6Cu12Au6O24 | 12.865 | 16 | −235619.93920 | 10.1720 10.7514 | −0.683 | 3.4327 |
| Our DFT code | r2scan+rvv10 (spin) | 500 | Na12Ag6Cu12Au6O24 | 12.865 | 16 | −235617.91091 | 10.4168 10.5619 | −1.268 | 3.8338 |
| Our DFT code | r2scan+rvv10 (spin) | 500 | Na12Ag6Cu12Au6O24 | 12.865 | 16 | −235618.46740 | 10.2215 10.5552 | −1.559 | 4.1965 |
| Our DFT code | r2scan+rvv10 (spin) | 500 | Na12Ag6Cu12Au6O24 | 12.865 | 16 | −235619.14490 | 10.1384 10.5464 | −2.442 | 3.4135 |
| Our DFT code | r2scan+rvv10 (spin) | 500 | Na12Ag6Cu12Au6O24 | 12.865 | 16 | −235618.34235 | 10.4401 10.7632 | −0.630 | 5.5730 |
| Our DFT code | r2scan+rvv10 (spin) | 500 | Na12Ag6Cu12Au6O24 | 12.865 | 16 | −235618.09136 | 10.2325 10.6080 | −1.759 | 6.5318 |
